# Tests for magnetic moments: NaInAgHgO2

The nominal charges in NaInAgHgO2 are Na +1, In +1, Ag +1, Hg +1 and O -2.

Fixed total moments in r²SCAN, polymorph S117. The parallel start kept small moments, so its end isn't the state with M = 0
M (μB a cell)  E (eV)         above that end (meV a cell)
0.6            -118683.76598  8.48
1.2            -118683.70305  71.41
2.4            -118683.06476  709.70
4.8            -118680.43024  3344.22
9.6            -118670.17148  13602.98

Fixed total moments in r²SCAN, polymorph S153. The parallel start kept small moments, so its end isn't the state with M = 0
M (μB a cell)  E (eV)         above that end (meV a cell)
0.9            -178025.877    22.07
1.8            -178025.65115  247.91
3.6            -178024.6309   1268.17
7.2            -178020.63945  5259.61
14.4           -178005.1051   20793.96

Fixed total moments in r²SCAN, polymorph S166. The parallel start kept small moments, so its end isn't the state with M = 0
M (μB a cell)  E (eV)         above that end (meV a cell)
0.6            -118683.71285  6.42
1.2            -118683.64097  78.29
2.4            -118683.14967  569.59
4.8            -118680.49046  3228.80
9.6            -118670.11836  13600.90

Fixed total moments in r²SCAN, polymorph S169. The parallel start kept small moments, so its end isn't the state with M = 0
M (μB a cell)  E (eV)         above that end (meV a cell)
1.2            -237367.53482  23.84
2.4            -237367.34932  209.34
4.8            -237366.14504  1413.61
9.6            -237360.85239  6706.26
19.2           -237340.13411  27424.54

Fixed total moments in r²SCAN, polymorph S174. The parallel start kept small moments, so its end isn't the state with M = 0
M (μB a cell)  E (eV)         above that end (meV a cell)
0.6            -118683.72014  6.72
1.2            -118683.64684  80.03
2.4            -118683.14907  577.80
4.8            -118680.48759  3239.28
9.6            -118670.10647  13620.40

Fixed total moments in r²SCAN, polymorph S175. The parallel start kept small moments, so its end isn't the state with M = 0
M (μB a cell)  E (eV)         above that end (meV a cell)
0.6            -118683.79984  16.06
1.2            -118683.6747   141.20
2.4            -118683.04819  767.70
4.8            -118680.52496  3290.94
9.6            -118670.12348  13692.41

Fixed total moments in r²SCAN, polymorph S179. The parallel start kept small moments, so its end isn't the state with M = 0
M (μB a cell)  E (eV)         above that end (meV a cell)
0.6            -118683.80127  16.31
1.2            -118683.6743   143.28
2.4            -118683.03876  778.82
4.8            -118680.51364  3303.94
9.6            -118670.11182  13705.76
